# More states and competing phases in DFT: Ca2GaBr3O10

DFT here is VASP in r²SCAN+rVV10.

S35, as DFT relaxed it:
P1; a 5.514, b 8.396, c 15.582, α 97.7, β 99.9, γ 109.1
Ca 0.122 0.054 0.565
Ca 0.793 0.394 0.565
Ca 0.570 0.646 0.366
Ca 0.516 0.729 0.576
Ga 0.252 0.296 0.428
Ga 0.626 0.044 0.428
Br 0.193 0.290 0.273
Br 0.702 0.102 0.664
Br 0.058 0.762 0.658
Br 0.363 0.425 0.664
Br 0.513 0.928 0.273
Br 0.091 0.666 0.417
O 0.190 0.752 0.989
O 0.290 0.135 0.824
O 0.557 0.160 0.119
O 0.709 0.586 0.206
O 0.962 0.302 0.015
O 0.636 0.736 0.866
O 0.748 0.837 0.071
O 0.995 0.512 0.812
O 0.889 0.572 0.175
O 0.439 0.232 0.075
O 0.240 0.871 0.951
O 0.295 0.259 0.874
O 0.842 0.427 0.850
O 0.961 0.938 0.114
O 0.845 0.160 0.969
O 0.666 0.835 0.816
O 0.404 0.143 0.470
O 0.712 0.880 0.479
O 0.948 0.231 0.470
O 0.522 0.500 0.479
Ca has 2 or 3 O at 2.27–2.52 Å; Ga has 3 O at 1.83–1.88 Å; O–O contacts of 1.21 Å; Ga–Br contacts of 2.36–2.37 Å.

The relaxation of S35 on the coarser k-mesh, printed by the script:
step   energy/eV  volume/Å³  force/(eV/Å)  pressure/GPa  cycles
   1  -300.22677    684.244         0.259         0.101      26
   2  -300.24147    671.793        0.2766          0.31      16
   3  -300.26392    663.992        0.1592         0.232      16
   4  -300.27519    657.432        0.0659         0.081      16
   5  -300.27712    656.719        0.0336         -0.06      14
   6  -300.27745    654.338        0.0515        -0.064      15
   7  -300.27825    654.741        0.0681        -0.041      12
   8  -300.27574    662.631        0.2516        -0.173      19
   9  -300.27995    657.293        0.0292        -0.033      15

VASP's OSZICAR for S35, on the final 5×3×2 k-mesh:
       N       E                     dE             d eps       ncg     rms          rms(c)
DAV:   1     0.322878231561E+04    0.32288E+04   -0.10976E+05  9808   0.166E+03
DAV:   2     0.213708162695E+03   -0.30151E+04   -0.28965E+04 13224   0.677E+02
DAV:   3    -0.343643360690E+03   -0.55735E+03   -0.53820E+03 16272   0.303E+02
DAV:   4    -0.387319168592E+03   -0.43676E+02   -0.39540E+02 16376   0.107E+02
DAV:   5    -0.390873020431E+03   -0.35539E+01   -0.34781E+01 16736   0.232E+01
DAV:   6    -0.391199119876E+03   -0.32610E+00   -0.32247E+00 16936   0.674E+00    0.318E+01
DAV:   7    -0.305880862588E+03    0.85318E+02   -0.19649E+01 15528   0.328E+01    0.230E+01
DAV:   8    -0.300597499977E+03    0.52834E+01   -0.40142E+01 17736   0.319E+01    0.188E+01
DAV:   9    -0.301318156942E+03   -0.72066E+00   -0.55416E+00 14896   0.955E+00    0.169E+01
DAV:  10    -0.301040247929E+03    0.27791E+00   -0.47649E+00 15760   0.136E+01    0.108E+01
DAV:  11    -0.300833699542E+03    0.20655E+00   -0.35921E+00 14576   0.761E+00    0.603E+00
DAV:  12    -0.300632548263E+03    0.20115E+00   -0.37321E-01 17200   0.366E+00    0.454E+00
DAV:  13    -0.300442686373E+03    0.18986E+00   -0.55441E-01 18112   0.375E+00    0.234E+00
DAV:  14    -0.300419750503E+03    0.22936E-01   -0.81446E-02 14768   0.131E+00    0.172E+00
DAV:  15    -0.300334197884E+03    0.85553E-01   -0.88418E-02 17040   0.260E+00    0.633E-01
DAV:  16    -0.300329233081E+03    0.49648E-02   -0.10065E-01 16640   0.133E+00    0.749E-01
DAV:  17    -0.300297379315E+03    0.31854E-01   -0.28452E-02 15904   0.986E-01    0.661E-01
DAV:  18    -0.300289677001E+03    0.77023E-02   -0.17828E-02 16320   0.846E-01    0.839E-01
DAV:  19    -0.300284551292E+03    0.51257E-02   -0.10138E-02 15360   0.605E-01    0.610E-01
DAV:  20    -0.300280219980E+03    0.43313E-02   -0.13441E-02 16040   0.577E-01    0.324E-01
DAV:  21    -0.300280326054E+03   -0.10607E-03   -0.26015E-03 15264   0.228E-01    0.232E-01
DAV:  22    -0.300280159698E+03    0.16636E-03   -0.15666E-03 15400   0.215E-01    0.854E-02
DAV:  23    -0.300280265315E+03   -0.10562E-03   -0.51224E-04 16192   0.106E-01    0.530E-02
DAV:  24    -0.300280253379E+03    0.11936E-04   -0.49525E-05 12808   0.446E-02    0.444E-02
DAV:  25    -0.300280260661E+03   -0.72811E-05   -0.59263E-05 12560   0.400E-02
   1 F= -.30028026E+03 E0= -.30028026E+03  d E =-.278879E-33  mag=    16.0000

S46, as DFT relaxed it:
P1; a 5.527, b 8.395, c 15.048, α 98.0, β 96.5, γ 109.1
Ca 0.253 0.125 0.073
Ca 0.571 0.383 0.870
Ca 0.873 0.459 0.084
Ca 0.586 0.787 0.074
Ga 0.961 0.779 0.934
Ga 0.586 0.031 0.933
Br 0.790 0.154 0.176
Br 0.130 0.830 0.176
Br 0.503 0.025 0.775
Br 0.424 0.488 0.166
Br 0.106 0.397 0.918
Br 0.837 0.673 0.776
O 0.714 0.878 0.584
O 0.378 0.325 0.628
O 0.738 0.796 0.387
O 0.178 0.580 0.369
O 0.177 0.623 0.591
O 0.330 0.969 0.428
O 0.980 0.620 0.546
O 0.271 0.985 0.502
O 0.925 0.220 0.446
O 0.384 0.276 0.340
O 0.856 0.227 0.520
O 0.490 0.359 0.415
O 0.703 0.863 0.323
O 0.967 0.530 0.321
O 0.920 0.962 0.632
O 0.285 0.333 0.696
O 0.858 0.965 0.977
O 0.314 0.877 0.977
O 0.562 0.234 0.985
O 0.751 0.614 0.985
Ca has 2 or 3 O at 2.27–2.51 Å; Ga has 3 O at 1.83–1.89 Å; O–O contacts of 1.21 Å; Ga–Br contacts of 2.36 Å.

The relaxation of S46 on the coarser k-mesh, printed by the script:
step   energy/eV  volume/Å³  force/(eV/Å)  pressure/GPa  cycles
   1  -300.10906    688.582        0.2255         0.125      28
   2  -300.11812    674.954        0.2321         0.384      16
   3  -300.14412    668.573        0.1083         0.125      17
   4  -300.15107    667.395         0.042        -0.052      14
   5  -300.15488    661.413        0.2372        -0.168      16
   6  -300.16038    664.071        0.2307        -0.182      13
   7  -300.16562    672.613        0.0753        -0.176      19
   8   -300.1721    668.241        0.1746        -0.161      12
   9  -300.17727    657.258        0.1107         0.049      16
  10  -300.17871    654.823        0.2822        -0.089      13
  11  -300.18226    655.894        0.1445         0.051      12
  12  -300.18474     659.59         0.127         -0.02      13
  13  -300.18687    663.816        0.1761        -0.196      18
  14  -300.18857    662.375        0.3706        -0.236      11
  15  -300.19427    659.229        0.2162        -0.066      12
  16  -300.19685    654.629        0.1724         0.049      16
  17  -300.19198    652.385        1.0108        -0.072      12
  18  -300.19908    653.867        0.2786         0.031      14
  19  -300.19974    654.746        0.4343        -0.151      12
  20  -300.20174    655.371        0.1404        -0.047      14
  21  -300.20114    655.342         0.344        -0.151      14
  22  -300.20288     655.04        0.2108         -0.06      13
  23   -300.2031     654.08         0.188        -0.087      12
  24  -300.20385    654.471        0.1356        -0.055      12
  25  -300.20469    655.219        0.1269        -0.064      12
  26  -300.20625     655.23        0.1427        -0.047      12
  27  -300.20786    654.693        0.3845        -0.082      13
  28  -300.20982    652.989        0.1939        -0.043      11
  29  -300.19689    648.956         1.214        -0.292      16
  30    -300.207    648.757        0.4672          0.11      14
  31  -300.21062    649.288        0.3074         -0.05      14
  32   -300.2116    650.162        0.3727        -0.034      12
  33  -300.21318    650.862        0.0875        -0.017      12
  34  -300.21375    652.379         0.184        -0.072      11
  35  -300.21465    652.273        0.1762        -0.078      12
  36  -300.21602     651.87        0.1546        -0.074      11
  37  -300.21396    648.844        0.5709        -0.208      16
  38  -300.21831    649.351        0.3267         0.042      14
  39  -300.21845    646.128        0.6386        -0.183      12
  40   -300.2183    646.128        0.6355        -0.185      28
  41   -300.2051    633.275        0.6181         0.156      15
  42  -300.22697    647.936        0.1179        -0.089      18
  43  -300.22862    647.114        0.0804        -0.033      10
  44  -300.22541    642.423        0.4495         0.084      16
  45  -300.23149    644.666        0.0926         0.043      12
  46   -300.2303    645.266         0.755         -0.15      12
  47  -300.23436    645.819        0.2056        -0.045      11
  48  -300.23209    645.657          0.77        -0.281      12
  49  -300.23724    645.086        0.1124        -0.055      12
  50  -300.23761      643.7        0.5939        -0.227      12
  51  -300.24012    644.284        0.1268        -0.078      12
  52  -300.23899    642.725        0.5867         -0.24      12
  53  -300.24227    643.622        0.2623        -0.105      12
  54  -300.24119    642.253        0.5426        -0.276      12
  55  -300.24455     643.12        0.3437        -0.125      12
  56  -300.24506    641.866        0.5809        -0.287      12
  57  -300.24808    642.655         0.344        -0.156      11
  58  -300.24837    641.825        0.7747        -0.282      13
  59  -300.25231    642.358        0.2896        -0.152      11
  60   -300.2523    642.564        0.7757        -0.283      13
  61  -300.25681    642.811         0.307        -0.122      12
  62   -300.2571    643.467         0.568        -0.296      12
  63  -300.26088    643.611        0.4837        -0.098      12
  64  -300.25865    644.606        0.6775        -0.341      13
  65  -300.26507    643.947        0.4523        -0.126      12
  66  -300.26244    644.022        0.9811        -0.213      12
  67  -300.27029    643.536        0.2099         -0.14      11
  68  -300.27162    642.892        0.4647        -0.199      11
  69   -300.2721     641.85        0.6656        -0.169      11
  70  -300.27402    641.423        0.3153         0.024      11
  71   -300.2762    642.354        0.3913        -0.075      11
  72  -300.27521    643.688        0.6289        -0.152      11
  73  -300.27939    643.272        0.1895        -0.067      11
  74  -300.27988    643.541        0.4206        -0.163      11
  75  -300.28107    643.739        0.4281         -0.07      11
  76   -300.2834     643.84        0.3912        -0.159      11
  77  -300.28518    643.174        0.2003        -0.057      11
  78  -300.28625    642.885        0.1133        -0.102      10
  79  -300.28019    641.851        0.4023        -0.195      12
  80  -300.28668    642.887        0.2289        -0.007      12
  81  -300.28584    642.887        0.2317             0      28
  82  -300.27378    630.098        0.2785         0.339      15
  83  -300.28812    643.861        0.0307        -0.042      19

VASP's OSZICAR for S46, on the final 5×3×2 k-mesh:
       N       E                     dE             d eps       ncg     rms          rms(c)
DAV:   1     0.314587514266E+04    0.31459E+04   -0.10919E+05 10560   0.154E+03
DAV:   2     0.180063459447E+03   -0.29658E+04   -0.28042E+04 13875   0.643E+02
DAV:   3    -0.352493542096E+03   -0.53256E+03   -0.51214E+03 17595   0.274E+02
DAV:   4    -0.389186989632E+03   -0.36693E+02   -0.34783E+02 17715   0.951E+01
DAV:   5    -0.391147774330E+03   -0.19608E+01   -0.19402E+01 17460   0.175E+01
DAV:   6    -0.391305849159E+03   -0.15807E+00   -0.15748E+00 18360   0.531E+00    0.319E+01
DAV:   7    -0.305962601692E+03    0.85343E+02   -0.18747E+01 17505   0.300E+01    0.230E+01
DAV:   8    -0.300662517111E+03    0.53001E+01   -0.30919E+01 19185   0.289E+01    0.189E+01
DAV:   9    -0.301297857417E+03   -0.63534E+00   -0.47820E+00 14280   0.774E+00    0.169E+01
DAV:  10    -0.301090890091E+03    0.20697E+00   -0.37353E+00 17550   0.125E+01    0.105E+01
DAV:  11    -0.300726184600E+03    0.36471E+00   -0.28432E+00 15735   0.666E+00    0.552E+00
DAV:  12    -0.300552570908E+03    0.17361E+00   -0.36383E-01 18555   0.342E+00    0.392E+00
DAV:  13    -0.300449089560E+03    0.10348E+00   -0.28734E-01 20055   0.239E+00    0.229E+00
DAV:  14    -0.300423365826E+03    0.25724E-01   -0.34032E-02 17025   0.893E-01    0.182E+00
DAV:  15    -0.300337080080E+03    0.86286E-01   -0.57642E-02 17865   0.219E+00    0.554E-01
DAV:  16    -0.300329170298E+03    0.79098E-02   -0.63254E-02 17115   0.102E+00    0.520E-01
DAV:  17    -0.300303209353E+03    0.25961E-01   -0.19785E-02 18450   0.829E-01    0.556E-01
DAV:  18    -0.300293628477E+03    0.95809E-02   -0.13808E-02 17850   0.811E-01    0.760E-01
DAV:  19    -0.300290546115E+03    0.30824E-02   -0.97083E-03 17100   0.518E-01    0.500E-01
DAV:  20    -0.300288663467E+03    0.18826E-02   -0.39876E-03 17670   0.313E-01    0.371E-01
DAV:  21    -0.300288575358E+03    0.88110E-04   -0.90083E-04 17670   0.132E-01    0.296E-01
DAV:  22    -0.300288206950E+03    0.36841E-03   -0.92877E-04 16665   0.167E-01    0.133E-01
DAV:  23    -0.300288152788E+03    0.54162E-04   -0.69464E-04 19575   0.126E-01    0.444E-02
DAV:  24    -0.300288141103E+03    0.11684E-04   -0.39361E-05 14055   0.316E-02    0.218E-02
DAV:  25    -0.300288133168E+03    0.79354E-05   -0.81793E-06  9630   0.223E-02
   1 F= -.30028813E+03 E0= -.30028813E+03  d E =-.162796E-34  mag=    16.0000

S53, as DFT relaxed it:
P1; a 5.511, b 8.376, c 15.931, α 101.2, β 95.6, γ 109.1
Ca 0.095 0.054 0.424
Ca 0.817 0.391 0.435
Ca 0.005 0.153 0.628
Ca 0.485 0.729 0.435
Ga 0.957 0.750 0.570
Ga 0.332 0.498 0.570
Br 0.021 0.875 0.720
Br 0.564 0.016 0.345
Br 0.922 0.674 0.338
Br 0.264 0.352 0.338
Br 0.352 0.518 0.720
Br 0.493 0.128 0.584
O 0.589 0.802 0.028
O 0.717 0.265 0.193
O 0.051 0.613 0.893
O 0.599 0.941 0.858
O 0.038 0.240 0.033
O 0.961 0.939 0.203
O 0.458 0.418 0.914
O 0.325 0.618 0.173
O 0.529 0.058 0.889
O 0.977 0.734 0.914
O 0.510 0.915 0.059
O 0.589 0.310 0.143
O 0.133 0.609 0.126
O 0.589 0.435 0.983
O 0.105 0.127 0.994
O 0.111 0.995 0.156
O 0.642 0.559 0.528
O 0.072 0.290 0.519
O 0.187 0.649 0.528
O 0.882 0.911 0.519
Ca has 2 or 3 O at 2.26–2.52 Å; Ga has 3 O at 1.83–1.89 Å; O–O contacts of 1.21 Å; Ga–Br contacts of 2.36 Å.

The relaxation of S53 on the coarser k-mesh, printed by the script:
step   energy/eV  volume/Å³  force/(eV/Å)  pressure/GPa  cycles
   1  -300.09225    692.724        0.2277         0.133      27
   2   -300.1018    680.497        0.2329         0.326      16
   3  -300.12315    672.836        0.1184         0.193      16
   4  -300.12978    671.287        0.0237        -0.013      16

VASP's OSZICAR for S53, on the final 5×3×2 k-mesh:
       N       E                     dE             d eps       ncg     rms          rms(c)
DAV:   1     0.321240446715E+04    0.32124E+04   -0.10924E+05  9728   0.165E+03
DAV:   2     0.216785785729E+03   -0.29956E+04   -0.28768E+04 13200   0.670E+02
DAV:   3    -0.342634128060E+03   -0.55942E+03   -0.53987E+03 16256   0.302E+02
DAV:   4    -0.387024892868E+03   -0.44391E+02   -0.40157E+02 16432   0.107E+02
DAV:   5    -0.390649843054E+03   -0.36250E+01   -0.35098E+01 16704   0.231E+01
DAV:   6    -0.390987860725E+03   -0.33802E+00   -0.33377E+00 17024   0.671E+00    0.319E+01
DAV:   7    -0.305652174930E+03    0.85336E+02   -0.19637E+01 15448   0.324E+01    0.231E+01
DAV:   8    -0.300377323863E+03    0.52749E+01   -0.40318E+01 17744   0.319E+01    0.188E+01
DAV:   9    -0.301107120548E+03   -0.72980E+00   -0.55981E+00 14904   0.957E+00    0.170E+01
DAV:  10    -0.300838415036E+03    0.26871E+00   -0.48716E+00 15872   0.136E+01    0.109E+01
DAV:  11    -0.300667311373E+03    0.17110E+00   -0.36433E+00 14512   0.761E+00    0.618E+00
DAV:  12    -0.300467530052E+03    0.19978E+00   -0.37336E-01 17288   0.368E+00    0.465E+00
DAV:  13    -0.300290063691E+03    0.17747E+00   -0.52809E-01 17912   0.346E+00    0.254E+00
DAV:  14    -0.300271619530E+03    0.18444E-01   -0.71311E-02 15080   0.131E+00    0.190E+00
DAV:  15    -0.300182760980E+03    0.88859E-01   -0.10870E-01 16672   0.276E+00    0.660E-01
DAV:  16    -0.300183567010E+03   -0.80603E-03   -0.10939E-01 16768   0.124E+00    0.662E-01
DAV:  17    -0.300154349048E+03    0.29218E-01   -0.22814E-02 15728   0.840E-01    0.623E-01
DAV:  18    -0.300142300448E+03    0.12049E-01   -0.23157E-02 16192   0.104E+00    0.931E-01
DAV:  19    -0.300136228956E+03    0.60715E-02   -0.11469E-02 16040   0.608E-01    0.700E-01
DAV:  20    -0.300129998259E+03    0.62307E-02   -0.16161E-02 16256   0.636E-01    0.372E-01
DAV:  21    -0.300129965401E+03    0.32858E-04   -0.48317E-03 16280   0.291E-01    0.178E-01
DAV:  22    -0.300130034590E+03   -0.69189E-04   -0.67541E-04 16112   0.142E-01    0.948E-02
DAV:  23    -0.300130092619E+03   -0.58030E-04   -0.38448E-04 15792   0.115E-01    0.574E-02
DAV:  24    -0.300130149888E+03   -0.57269E-04   -0.10842E-04 13640   0.656E-02    0.392E-02
DAV:  25    -0.300130172226E+03   -0.22338E-04   -0.27601E-05  9624   0.353E-02    0.351E-02
DAV:  26    -0.300130172590E+03   -0.36356E-06   -0.30521E-05 10144   0.288E-02
   1 F= -.30013017E+03 E0= -.30013017E+03  d E =-.218036E-13  mag=    16.0000

S66, as DFT relaxed it:
P1; a 4.020, b 7.411, c 22.085, α 82.5, β 86.0, γ 89.8
Ca 0.517 0.655 0.153
Ca 0.121 0.752 0.866
Ca 0.619 0.334 0.874
Ca 0.017 0.073 0.144
Ga 0.075 0.345 0.987
Ga 0.560 0.062 0.032
Br 0.492 0.278 0.203
Br 0.142 0.129 0.816
Br 0.652 0.660 0.786
Br 0.987 0.748 0.232
Br 0.589 0.851 0.953
Br 0.048 0.556 0.065
O 0.750 0.196 0.455
O 0.469 0.487 0.347
O 0.702 0.039 0.337
O 0.708 0.654 0.462
O 0.199 0.396 0.528
O 0.903 0.756 0.595
O 0.159 0.439 0.687
O 0.697 0.071 0.681
O 0.252 0.374 0.362
O 0.564 0.072 0.475
O 0.933 0.707 0.425
O 0.448 0.949 0.342
O 0.087 0.849 0.558
O 0.989 0.323 0.565
O 0.470 0.058 0.649
O 0.413 0.478 0.656
O 0.578 0.291 0.983
O 0.531 0.947 0.110
O 0.058 0.116 0.035
O 0.106 0.460 0.908
Ca has 1 or 3 O at 2.24–2.38 Å; Ga has 4 O at 1.82–2.06 Å; O–O contacts of 1.21 Å.

The relaxation of S66 on the coarser k-mesh, printed by the script:
step   energy/eV  volume/Å³  force/(eV/Å)  pressure/GPa  cycles
   1  -299.90444    666.675        0.1981         0.107      26
   2  -299.91664    653.416        0.2105         0.334      18
   3  -299.93415    649.439        0.0487        -0.021      17
   4  -299.93709    649.181        0.0404        -0.055      12
   5  -299.93865    651.193        0.0475        -0.103      13
   6  -299.93986    651.319        0.0659        -0.098      14
   7  -299.94123    649.481        0.1066        -0.069      12
   8  -299.94233     649.35        0.0521         -0.06      12
   9    -299.943     649.78        0.0493        -0.064      12
  10  -299.94273    650.749        0.0395        -0.053      12

VASP's OSZICAR for S66, on the final 6×3×1 k-mesh:
       N       E                     dE             d eps       ncg     rms          rms(c)
DAV:   1     0.322382739045E+04    0.32238E+04   -0.10963E+05  6088   0.167E+03
DAV:   2     0.217579691518E+03   -0.30062E+04   -0.28829E+04  8224   0.676E+02
DAV:   3    -0.340563142737E+03   -0.55814E+03   -0.53824E+03 10168   0.303E+02
DAV:   4    -0.384500668892E+03   -0.43938E+02   -0.39790E+02 10320   0.107E+02
DAV:   5    -0.387859204797E+03   -0.33585E+01   -0.32352E+01 10368   0.224E+01
DAV:   6    -0.388173950828E+03   -0.31475E+00   -0.31067E+00 10472   0.666E+00    0.326E+01
DAV:   7    -0.304099634192E+03    0.84074E+02   -0.19769E+01  9808   0.314E+01    0.235E+01
DAV:   8    -0.299762631765E+03    0.43370E+01   -0.35807E+01 11016   0.287E+01    0.185E+01
DAV:   9    -0.300403290920E+03   -0.64066E+00   -0.45404E+00  9280   0.829E+00    0.166E+01
DAV:  10    -0.300262366348E+03    0.14092E+00   -0.48040E+00 10080   0.138E+01    0.102E+01
DAV:  11    -0.300240751522E+03    0.21615E-01   -0.27758E+00  9016   0.680E+00    0.552E+00
DAV:  12    -0.300104030447E+03    0.13672E+00   -0.29436E-01 10592   0.312E+00    0.406E+00
DAV:  13    -0.300032664934E+03    0.71366E-01   -0.29110E-01 11256   0.217E+00    0.234E+00
DAV:  14    -0.300038707022E+03   -0.60421E-02   -0.29240E-02  9896   0.905E-01    0.219E+00
DAV:  15    -0.300004671532E+03    0.34035E-01   -0.41653E-02 10344   0.153E+00    0.810E-01
DAV:  16    -0.299996853043E+03    0.78185E-02   -0.37380E-02 10312   0.928E-01    0.511E-01
DAV:  17    -0.299991973742E+03    0.48793E-02   -0.12212E-02 10768   0.443E-01    0.388E-01
DAV:  18    -0.299985323862E+03    0.66499E-02   -0.69888E-03  9888   0.562E-01    0.229E-01
DAV:  19    -0.299979460302E+03    0.58636E-02   -0.45990E-03  9864   0.427E-01    0.224E-01
DAV:  20    -0.299975918441E+03    0.35419E-02   -0.50122E-03  9800   0.404E-01    0.238E-01
DAV:  21    -0.299975571984E+03    0.34646E-03   -0.24894E-03 10072   0.338E-01    0.232E-01
DAV:  22    -0.299975521801E+03    0.50183E-04   -0.82937E-04  9152   0.169E-01    0.155E-01
DAV:  23    -0.299975287707E+03    0.23409E-03   -0.56207E-04  9696   0.134E-01    0.753E-02
DAV:  24    -0.299975258048E+03    0.29659E-04   -0.29011E-04  9272   0.753E-02    0.382E-02
DAV:  25    -0.299975254206E+03    0.38429E-05   -0.80964E-05  8248   0.557E-02
   1 F= -.29997525E+03 E0= -.29997525E+03  d E =-.279141E-16  mag=    16.0000

S655, as DFT relaxed it:
P1; a 5.673, b 8.492, c 13.517, α 87.6, β 90.0, γ 90.0
Ca 0.637 0.493 0.940
Ca 0.138 0.765 0.993
Ca 0.137 0.391 0.103
Ca 0.638 0.119 0.050
Ga 0.138 0.266 0.900
Ga 0.638 0.617 0.142
Br 0.637 0.866 0.915
Br 0.640 0.338 0.224
Br 0.140 0.546 0.819
Br 0.637 0.805 0.260
Br 0.137 0.018 0.127
Br 0.137 0.079 0.782
O 0.581 0.338 0.680
O 0.508 0.786 0.663
O 0.006 0.098 0.380
O 0.537 0.096 0.528
O 0.033 0.895 0.570
O 0.055 0.294 0.562
O 0.038 0.787 0.515
O 0.053 0.434 0.575
O 0.553 0.590 0.481
O 0.078 0.545 0.362
O 0.554 0.450 0.468
O 0.145 0.552 0.278
O 0.158 0.189 0.352
O 0.533 0.988 0.473
O 0.644 0.330 0.765
O 0.658 0.693 0.690
O 0.386 0.594 0.064
O 0.389 0.289 0.979
O 0.889 0.594 0.063
O 0.886 0.290 0.979
Ca has 2 or 4 O at 2.21–2.39 Å; Ga has 2 O at 1.80 Å; O–O contacts of 1.21 Å; Ga–Br contacts of 2.30 Å.

The relaxation of S655 on the coarser k-mesh, printed by the script:
step   energy/eV  volume/Å³  force/(eV/Å)  pressure/GPa  cycles
   1  -299.24618    685.821        0.2948         0.008      26
   2  -299.26617     672.17        0.3375         0.191      17
   3  -299.29439    661.974        0.2826         0.174      16
   4  -299.30981    653.802        0.1143         0.032      16
   5  -299.31106    650.639        0.0398        -0.019      14

VASP's OSZICAR for S655, on the final 4×3×2 k-mesh:
       N       E                     dE             d eps       ncg     rms          rms(c)
DAV:   1     0.324905331033E+04    0.32491E+04   -0.10982E+05  8512   0.167E+03
DAV:   2     0.217530313348E+03   -0.30315E+04   -0.29091E+04 11584   0.679E+02
DAV:   3    -0.345550246548E+03   -0.56308E+03   -0.54356E+03 14216   0.306E+02
DAV:   4    -0.390276355519E+03   -0.44726E+02   -0.40575E+02 14328   0.108E+02
DAV:   5    -0.393826257290E+03   -0.35499E+01   -0.34724E+01 14536   0.233E+01
DAV:   6    -0.394159450879E+03   -0.33319E+00   -0.32947E+00 14928   0.686E+00    0.328E+01
DAV:   7    -0.306227210499E+03    0.87932E+02   -0.20123E+01 13680   0.340E+01    0.239E+01
DAV:   8    -0.299743435408E+03    0.64838E+01   -0.46634E+01 15272   0.362E+01    0.203E+01
DAV:   9    -0.300681938166E+03   -0.93850E+00   -0.74807E+00 13256   0.112E+01    0.186E+01
DAV:  10    -0.300391965243E+03    0.28997E+00   -0.61926E+00 14648   0.154E+01    0.120E+01
DAV:  11    -0.299798943380E+03    0.59302E+00   -0.44665E+00 12384   0.859E+00    0.631E+00
DAV:  12    -0.299629122744E+03    0.16982E+00   -0.65303E-01 14528   0.421E+00    0.465E+00
DAV:  13    -0.299446668769E+03    0.18245E+00   -0.44463E-01 15968   0.332E+00    0.264E+00
DAV:  14    -0.299417509766E+03    0.29159E-01   -0.86858E-02 13376   0.124E+00    0.198E+00
DAV:  15    -0.299344253070E+03    0.73257E-01   -0.15136E-01 14368   0.277E+00    0.555E-01
DAV:  16    -0.299343392253E+03    0.86082E-03   -0.96964E-02 13936   0.116E+00    0.715E-01
DAV:  17    -0.299322028573E+03    0.21364E-01   -0.21225E-02 14592   0.847E-01    0.621E-01
DAV:  18    -0.299321602337E+03    0.42624E-03   -0.77807E-03 14368   0.536E-01    0.692E-01
DAV:  19    -0.299319785101E+03    0.18172E-02   -0.30458E-03 14120   0.248E-01    0.665E-01
DAV:  20    -0.299314547347E+03    0.52378E-02   -0.10231E-02 13848   0.551E-01    0.357E-01
DAV:  21    -0.299314229546E+03    0.31780E-03   -0.36902E-03 15040   0.284E-01    0.213E-01
DAV:  22    -0.299314062387E+03    0.16716E-03   -0.40358E-04 13560   0.105E-01    0.143E-01
DAV:  23    -0.299313949204E+03    0.11318E-03   -0.10743E-03 13920   0.168E-01    0.381E-02
DAV:  24    -0.299313975125E+03   -0.25920E-04   -0.13622E-04 11672   0.622E-02    0.162E-02
DAV:  25    -0.299313978483E+03   -0.33585E-05   -0.98687E-06  7112   0.250E-02
   1 F= -.29931398E+03 E0= -.29931398E+03  d E =-.207162E-33  mag=    16.0000

CaBr2O6, as DFT relaxed it:
P1; a 4.190, b 7.272, c 13.296, α 86.8, β 88.3, γ 89.6
Ca 0.786 0.254 0.003
Ca 0.291 0.753 0.004
Br 0.294 0.433 0.885
Br 0.275 0.076 0.122
Br 0.801 0.932 0.885
Br 0.782 0.574 0.122
O 0.615 0.680 0.671
O 0.391 0.785 0.676
O 0.165 0.521 0.520
O 0.909 0.487 0.487
O 0.542 0.779 0.348
O 0.268 0.755 0.326
O 0.806 0.253 0.681
O 0.531 0.228 0.660
O 0.915 0.963 0.515
O 0.159 0.045 0.492
O 0.680 0.223 0.331
O 0.456 0.328 0.336
O–O contacts of 1.21 Å.

The relaxation of CaBr2O6 on the coarser k-mesh, printed by the script:
step   energy/eV  volume/Å³  force/(eV/Å)  pressure/GPa  cycles
   1  -159.16027    420.603         0.165         0.006      25
   2  -159.16721    412.233        0.1934         0.166      14
   3  -159.17503    406.119        0.0453         0.034      15
   4  -159.17679    406.227        0.0541        -0.049      12
   5  -159.17847    405.513        0.2458        -0.183      16
   6  -159.17985    405.203        0.2104        -0.157      12
   7  -159.18314    406.387        0.1382        -0.065      16
   8   -159.1838    405.793        0.3215        -0.148      12
   9  -159.18526    405.139        0.1269         0.046      11
  10  -159.18623    405.343        0.0533        -0.054      10
  11  -159.18638    403.675        0.1292        -0.095      15
  12  -159.18689    404.203        0.0532        -0.059      13
  13  -159.18712    406.122        0.1054         0.021      16
  14  -159.18768    405.422        0.0554        -0.015      12
  15  -159.18726    403.756        0.1194        -0.056      15
  16  -159.18795     404.54        0.0604        -0.042      12
  17  -159.18448    408.998        0.2889         0.069      17
  18   -159.1884    405.667        0.0679        -0.019      15
  19  -159.18866    405.579        0.0762        -0.035      12
  20  -159.18829    403.316        0.2185        -0.049      15
  21  -159.18802    403.756        0.2958         0.033      12
  22  -159.18897    404.057        0.1162        -0.059      10
  23  -159.18917    404.371        0.0252        -0.026       9
  24  -159.18926    404.353         0.019        -0.019      13

VASP's OSZICAR for CaBr2O6, on the final 6×3×2 k-mesh:
       N       E                     dE             d eps       ncg     rms          rms(c)
DAV:   1     0.155814624003E+04    0.15581E+04   -0.56120E+04  6640   0.150E+03
DAV:   2     0.521298912652E+02   -0.15060E+04   -0.14438E+04 10440   0.628E+02
DAV:   3    -0.183480973305E+03   -0.23561E+03   -0.22624E+03 10944   0.244E+02
DAV:   4    -0.200647524518E+03   -0.17167E+02   -0.15300E+02 11272   0.891E+01
DAV:   5    -0.201751440730E+03   -0.11039E+01   -0.10938E+01 10928   0.164E+01
DAV:   6    -0.201848031647E+03   -0.96591E-01   -0.96165E-01 11832   0.555E+00    0.220E+01
DAV:   7    -0.159985581783E+03    0.41862E+02   -0.96864E+00  9504   0.243E+01    0.155E+01
DAV:   8    -0.159052551156E+03    0.93303E+00   -0.68163E+00 10200   0.152E+01    0.103E+01
DAV:   9    -0.158960054219E+03    0.92497E-01   -0.11291E+00 11072   0.612E+00    0.822E+00
DAV:  10    -0.159230979825E+03   -0.27093E+00   -0.48415E-01  9776   0.483E+00    0.249E+00
DAV:  11    -0.159241851581E+03   -0.10872E-01   -0.62726E-02 11032   0.158E+00    0.833E-01
DAV:  12    -0.159223097088E+03    0.18754E-01   -0.34168E-02 10472   0.126E+00    0.297E-01
DAV:  13    -0.159216496559E+03    0.66005E-02   -0.63224E-03 10288   0.462E-01    0.166E-01
DAV:  14    -0.159200034871E+03    0.16462E-01   -0.12313E-02 10128   0.679E-01    0.214E-01
DAV:  15    -0.159191305255E+03    0.87296E-02   -0.12489E-02  9976   0.570E-01    0.146E-01
DAV:  16    -0.159189532640E+03    0.17726E-02   -0.46746E-03 10384   0.377E-01    0.809E-02
DAV:  17    -0.159189526080E+03    0.65595E-05   -0.75639E-04 10824   0.171E-01    0.605E-02
DAV:  18    -0.159189638827E+03   -0.11275E-03   -0.22242E-04 10384   0.115E-01    0.337E-02
DAV:  19    -0.159189682808E+03   -0.43981E-04   -0.95655E-05 10208   0.544E-02    0.192E-02
DAV:  20    -0.159189698328E+03   -0.15520E-04   -0.16297E-05  6984   0.343E-02    0.116E-02
DAV:  21    -0.159189704977E+03   -0.66487E-05   -0.20287E-05  6704   0.274E-02    0.583E-03
DAV:  22    -0.159189709209E+03   -0.42328E-05   -0.37836E-06  4688   0.204E-02
   1 F= -.15918971E+03 E0= -.15918971E+03  d E =-.566439E-33  mag=    12.0000

CaGa4O7, as DFT relaxed it:
C2/c; a 13.052, b 9.102, c 5.605, α 90.0, β 104.7, γ 90.0
Ca 4e 0.000 0.707 0.250
Ga 8f 0.160 0.414 0.314
Ga 8f 0.621 0.563 0.242
O 4e 0.000 0.037 0.750
O 8f 0.114 0.250 0.132
O 8f 0.886 0.567 0.404
O 8f 0.692 0.435 0.079
Ca has 5 O at 2.29–2.33 Å; Ga has 4 O at 1.80–1.88 Å.

The relaxation of CaGa4O7 on the coarser k-mesh, printed by the script:
step   energy/eV  volume/Å³  force/(eV/Å)  pressure/GPa  cycles
   1  -247.59218    325.191        0.1348        -0.609      20
   2   -247.6045    321.998        0.0332         0.155      14

VASP's OSZICAR for CaGa4O7, on the final 4×3×3 k-mesh:
       N       E                     dE             d eps       ncg     rms          rms(c)
DAV:   1    -0.247561494505E+03   -0.24756E+03   -0.52500E+00  5424   0.201E+01    0.332E+00
DAV:   2    -0.247582755199E+03   -0.21261E-01   -0.96179E-01  5584   0.118E+01    0.366E+00
DAV:   3    -0.247607918345E+03   -0.25163E-01   -0.29654E-01  6888   0.336E+00    0.461E+00
DAV:   4    -0.247610354624E+03   -0.24363E-02   -0.41385E-02  6656   0.283E+00    0.697E+00
DAV:   5    -0.247608442543E+03    0.19121E-02   -0.14480E-01  6464   0.639E+00    0.167E+00
DAV:   6    -0.247605232935E+03    0.32096E-02   -0.34040E-02  6304   0.254E+00    0.163E+00
DAV:   7    -0.247605944740E+03   -0.71181E-03   -0.12209E-02  6736   0.163E+00    0.436E-01
DAV:   8    -0.247606804606E+03   -0.85987E-03   -0.94031E-03  6968   0.956E-01    0.134E-01
DAV:   9    -0.247606980851E+03   -0.17624E-03   -0.31544E-03  6288   0.319E-01    0.907E-02
DAV:  10    -0.247607150206E+03   -0.16936E-03   -0.42152E-04  6544   0.151E-01    0.103E-01
DAV:  11    -0.247607142393E+03    0.78130E-05   -0.14988E-04  6328   0.598E-02    0.107E-01
DAV:  12    -0.247606854209E+03    0.28818E-03   -0.52412E-05  5152   0.105E-01    0.114E-01
DAV:  13    -0.247606816586E+03    0.37623E-04   -0.61236E-05  4640   0.190E-01    0.141E-01
DAV:  14    -0.247606953343E+03   -0.13676E-03   -0.54871E-05  4392   0.136E-01    0.105E-01
DAV:  15    -0.247607029101E+03   -0.75757E-04   -0.88425E-06  3272   0.260E-02    0.610E-02
DAV:  16    -0.247607035080E+03   -0.59793E-05   -0.37614E-06  3232   0.201E-02
   1 F= -.24760704E+03 E0= -.24760704E+03  d E =-.789806E-12

Ga2O3, as DFT relaxed it:
C2/m; a 12.222, b 3.039, c 5.808, α 90.0, β 103.8, γ 90.0
Ga 4i 0.341 0.000 0.686
Ga 4i 0.409 0.500 0.205
O 4i 0.004 0.500 0.745
O 4i 0.327 0.500 0.438
O 4i 0.166 0.000 0.109
Ga has 4 or 6 O at 1.83–2.07 Å.

The relaxation of Ga2O3 on the coarser k-mesh, printed by the script:
step  energy/eV  volume/Å³  force/(eV/Å)  pressure/GPa  cycles
   1  -99.74777     105.05        0.0953        -0.408      17
   2  -99.74948    104.727        0.0122         0.023      13

VASP's OSZICAR for Ga2O3, on the final 8×4×4 k-mesh:
       N       E                     dE             d eps       ncg     rms          rms(c)
DAV:   1    -0.997594628913E+02   -0.99759E+02   -0.29331E+00  9960   0.230E+01    0.362E+00
DAV:   2    -0.997470682009E+02    0.12395E-01   -0.42519E-01  9933   0.136E+01    0.292E+00
DAV:   3    -0.997535278192E+02   -0.64596E-02   -0.11393E-01  9786   0.483E+00    0.218E+00
DAV:   4    -0.997521723998E+02    0.13554E-02   -0.32690E-02 10733   0.396E+00    0.544E-01
DAV:   5    -0.997512995410E+02    0.87286E-03   -0.90342E-03 10714   0.185E+00    0.147E-01
DAV:   6    -0.997516989194E+02   -0.39938E-03   -0.28601E-03 10240   0.413E-01    0.123E-01
DAV:   7    -0.997513855735E+02    0.31335E-03   -0.22246E-04  9819   0.229E-01    0.908E-02
DAV:   8    -0.997515484070E+02   -0.16283E-03   -0.45482E-05  9933   0.856E-02    0.311E-02
DAV:   9    -0.997515154095E+02    0.32998E-04   -0.20374E-05  8460   0.774E-02    0.311E-02
DAV:  10    -0.997515468570E+02   -0.31448E-04   -0.43523E-06  6246   0.165E-02    0.139E-02
DAV:  11    -0.997515384312E+02    0.84258E-05   -0.10424E-06  5664   0.168E-02    0.146E-02
DAV:  12    -0.997515583094E+02   -0.19878E-04   -0.58590E-07  5710   0.113E-02    0.228E-03
DAV:  13    -0.997515572131E+02    0.10962E-05   -0.20739E-07  5309   0.621E-03
   1 F= -.99751557E+02 E0= -.99751557E+02  d E =-.146263E-18

CaBrO, as DFT relaxed it:
C2/m; a 6.299, b 4.422, c 9.233, α 90.0, β 93.3, γ 90.0
Ca 4i 0.295 0.000 0.153
Br 4i 0.307 0.000 0.672
O 4g 0.500 0.670 0.000
Ca has 14 neighbours at 2.39–3.93 Å (uncounted ones from 3.55); Br has 3 neighbours at 2.84–2.91 Å; O has 5 neighbours at 1.50–2.45 Å.

The relaxation of CaBrO on the coarser k-mesh, printed by the script:
step  energy/eV  volume/Å³  force/(eV/Å)  pressure/GPa  cycles
   1  -74.43266    138.424        0.1402        -0.704      10
   2  -74.44409    135.672        0.1273        -0.318      12
   3  -74.46519    130.493        0.0766         0.224      11
   4  -74.47226    126.624        0.0189         0.588      11
   5  -74.47529    128.294        0.0385         0.212      11
   6  -74.47588    128.376        0.0153         0.043      10

VASP's OSZICAR for CaBrO, on the final 6×6×3 k-mesh:
       N       E                     dE             d eps       ncg     rms          rms(c)
DAV:   1    -0.745069035739E+02   -0.74507E+02   -0.12071E+00  3840   0.128E+01    0.136E+00
DAV:   2    -0.744845624488E+02    0.22341E-01   -0.93992E-02  4336   0.341E+00    0.660E-01
DAV:   3    -0.744781350982E+02    0.64274E-02   -0.12537E-02  4544   0.104E+00    0.564E-01
DAV:   4    -0.744767269063E+02    0.14082E-02   -0.36503E-03  4832   0.458E-01    0.259E-01
DAV:   5    -0.744762874154E+02    0.43949E-03   -0.42283E-04  4600   0.226E-01    0.590E-02
DAV:   6    -0.744761884208E+02    0.98995E-04   -0.52473E-04  4520   0.209E-01    0.453E-02
DAV:   7    -0.744761789661E+02    0.94547E-05   -0.11473E-04  4088   0.104E-01    0.112E-02
DAV:   8    -0.744761797665E+02   -0.80033E-06   -0.42791E-06  3616   0.241E-02
   1 F= -.74476180E+02 E0= -.74476180E+02  d E =-.431474E-36

CaO, as DFT relaxed it:
Fm-3m; a 4.777, b 4.777, c 4.777, α 90.0, β 90.0, γ 90.0
Ca 4a 0.000 0.000 0.000
O 4b 0.500 0.000 0.000
Ca has 6 O at 2.39 Å.

The relaxation of CaO on the coarser k-mesh, printed by the script:
step  energy/eV  volume/Å³  force/(eV/Å)  pressure/GPa  cycles
   1    -24.029     27.598             0        -1.466       8
   2  -24.03056      27.25             0         0.041      10

VASP's OSZICAR for CaO, on the final 8×8×8 k-mesh:
       N       E                     dE             d eps       ncg     rms          rms(c)
DAV:   1    -0.240864513313E+02   -0.24086E+02   -0.12873E+00  2320   0.599E+00    0.151E+00
DAV:   2    -0.240338835320E+02    0.52568E-01   -0.37497E-01  2912   0.306E+00    0.105E+00
DAV:   3    -0.240309543032E+02    0.29292E-02   -0.92681E-03  2672   0.598E-01    0.353E-01
DAV:   4    -0.240305406448E+02    0.41366E-03   -0.12870E-03  2736   0.309E-01    0.766E-02
DAV:   5    -0.240305692727E+02   -0.28628E-04   -0.12691E-04  2800   0.535E-02    0.267E-02
DAV:   6    -0.240305780617E+02   -0.87890E-05   -0.19935E-05  2352   0.396E-02    0.663E-03
DAV:   7    -0.240305776642E+02    0.39751E-06   -0.89534E-07  2160   0.656E-03
   1 F= -.24030578E+02 E0= -.24030578E+02  d E =-.964138E-44

Ca4Ga6O13, as DFT relaxed it:
I-43m; a 8.971, b 8.971, c 8.971, α 90.0, β 90.0, γ 90.0
Ca 8c 0.649 0.351 0.351
Ga 12d 0.500 0.250 0.000
O 2a 0.000 0.000 0.000
O 24g 0.397 0.137 0.137
Ca has 4 O at 2.23–2.32 Å; Ga has 4 O at 1.84 Å.

The relaxation of Ca4Ga6O13 on the coarser k-mesh, printed by the script:
step   energy/eV  volume/Å³  force/(eV/Å)  pressure/GPa  cycles
   1   -244.7413    363.107        0.1284        -0.192      19
   2  -244.74863    360.928        0.0145        -0.052      13

VASP's OSZICAR for Ca4Ga6O13, on the final 4×4×4 k-mesh:
       N       E                     dE             d eps       ncg     rms          rms(c)
DAV:   1    -0.244739466179E+03   -0.24474E+03   -0.50611E+00  2720   0.167E+01    0.273E+00
DAV:   2    -0.244738189835E+03    0.12763E-02   -0.90161E-01  3200   0.808E+00    0.371E+00
DAV:   3    -0.244757683240E+03   -0.19493E-01   -0.18594E-01  3872   0.211E+00    0.427E+00
DAV:   4    -0.244755779703E+03    0.19035E-02   -0.33233E-02  3560   0.120E+00    0.693E+00
DAV:   5    -0.244751307261E+03    0.44724E-02   -0.92575E-02  3320   0.229E+00    0.205E+00
DAV:   6    -0.244751991318E+03   -0.68406E-03   -0.16938E-02  3880   0.606E-01    0.193E+00
DAV:   7    -0.244754865121E+03   -0.28738E-02   -0.55798E-03  3472   0.407E-01    0.656E-01
DAV:   8    -0.244755674642E+03   -0.80952E-03   -0.19009E-03  3280   0.298E-01    0.306E-01
DAV:   9    -0.244756240100E+03   -0.56546E-03   -0.88823E-04  3752   0.190E-01    0.433E-01
DAV:  10    -0.244756277031E+03   -0.36931E-04   -0.17199E-04  3216   0.704E-02    0.380E-01
DAV:  11    -0.244756108475E+03    0.16856E-03   -0.38566E-05  2496   0.310E-02    0.268E-01
DAV:  12    -0.244755778350E+03    0.33012E-03   -0.15766E-05  1952   0.278E-02    0.440E-02
DAV:  13    -0.244755756081E+03    0.22269E-04   -0.72092E-06  1856   0.191E-02    0.322E-02
DAV:  14    -0.244755739829E+03    0.16253E-04   -0.44975E-06  1784   0.151E-02    0.204E-02
DAV:  15    -0.244755719481E+03    0.20347E-04   -0.25240E-06  1792   0.123E-02    0.730E-03
DAV:  16    -0.244755710923E+03    0.85581E-05   -0.18337E-06  1752   0.108E-02    0.294E-03
DAV:  17    -0.244755704803E+03    0.61205E-05   -0.14768E-06  1792   0.910E-03
   1 F= -.24475570E+03 E0= -.24475570E+03  d E =-.227839E-27
